# A search for the first reaction for F1-1: BaCaPb4Br2O5

Its self-consistent runs, the preliminary ones and those for corrections included. Energies and band edges depend on the cutoff and k-points, and different programs and functionals share no zero
| Program | Functional | Cutoff (eV) | Cell | Å³/atom | k-points | Energy (eV) | Pressure (GPa) | Largest force (eV/Å) |
| --- | --- | --- | --- | --- | --- | --- | --- | --- |
| VASP | r2scan+rvv10 (spin) | 500 | Ca1O1 | 13.799 | 16 | −24.02246 |  | 0.0000 |
| VASP | r2scan+rvv10 | 600 | Ca1O1 | 13.624 | 10 | −24.03012 | 0.025 | 0.0000 |
| VASP | r2scan+rvv10 | 600 | Ca1O1 | 13.624 | 35 | −24.03063 | 0.027 | 0.0000 |
| VASP | r2scan+rvv10 (spin) | 500 | Pb2O2 | 21.230 | 15 | −127.69111 |  | 0.1246 |
| VASP | r2scan+rvv10 | 600 | Pb2O2 | 19.862 | 9 | −127.71699 | 0.053 | 0.0000 |
| VASP | r2scan+rvv10 | 600 | Pb2O2 | 19.862 | 39 | −127.71954 | 0.024 | 0.0107 |
| VASP | r2scan+rvv10 (spin) | 500 | Ba8Br12O2 | 33.883 | 4 | −446.03759 |  | 0.0298 |
| VASP | r2scan+rvv10 | 600 | Ba8Br12O2 | 33.075 | 4 | −446.09392 | 0.010 | 0.0030 |
| VASP | r2scan+rvv10 | 600 | Ba8Br12O2 | 33.075 | 9 | −446.09965 | 0.012 | 0.0045 |
| VASP | r2scan+rvv10 (spin) | 500 | Pb26Br12O20 | 25.391 | 4 | −1789.74697 |  | 0.0701 |
| VASP | r2scan+rvv10 | 600 | Pb26Br12O20 | 23.958 | 3 | −1790.13455 | 0.042 | 0.0099 |
| VASP | r2scan+rvv10 | 600 | Pb26Br12O20 | 23.958 | 6 | −1790.12357 | 0.028 | 0.0126 |
| VASP | r2scan+rvv10 (spin) | 500 | O8 | 12.975 | 12 | −45.84282 |  | 0.6843 |
| VASP | r2scan+rvv10 (spin) | 600 | O8 | 16.454 | 12 | −46.56325 | 0.070 | 0.0352 |
| VASP | r2scan+rvv10 (spin) | 600 | O8 | 16.393 | 9 | −46.56359 | 0.007 | 0.0042 |
| VASP | r2scan+rvv10 | 500 | O8 | 16.393 | 9 | −40.87265 |  | 0.2181 |
| VASP | r2scan+rvv10 (spin) | 500 | O8 | 16.393 | 9 | −46.54343 |  | 0.1065 |
| VASP | r2scan+rvv10 (spin) | 500 | O8 | 16.393 | 9 | −46.54144 |  | 0.0978 |
| VASP | r2scan+rvv10 (spin) | 500 | O16 | 16.393 | 9 | −93.06972 |  | 0.0945 |
| VASP | r2scan+rvv10 (spin) | 500 | O16 | 16.393 | 10 | −93.08538 |  | 0.0902 |
| VASP | r2scan+rvv10 (spin) | 600 | O8 | 16.393 | 26 | −46.56325 | −0.108 | 0.0045 |
| VASP | r2scan+rvv10 (spin) | 500 | O8 | 12.975 | 24 | −45.84319 |  | 0.6848 |
| VASP | r2scan+rvv10 (spin) | 500 | O8 | 12.975 | 24 | −46.15198 |  | 0.6853 |
| VASP | r2scan+rvv10 (spin) | 500 | O16 | 12.975 | 22 | −92.15458 |  | 0.7489 |
| VASP | r2scan+rvv10 (spin) | 500 | Ti12O22 | 11.303 | 9 | −418.85094 |  | 0.6319 |
| VASP | r2scan+rvv10 (spin) | 600 | Ti12O22 | 11.242 | 9 | −419.09893 | 0.030 | 0.0300 |
| VASP | r2scan+rvv10 | 500 | Ti12O22 | 11.242 | 14 | −418.87465 |  | 0.2486 |
| VASP | r2scan+rvv10 (spin) | 500 | Ti12O22 | 11.242 | 14 | −418.97995 |  | 0.0715 |
| VASP | r2scan+rvv10 (spin) | 500 | Ti12O22 | 11.242 | 14 | −418.98083 |  | 0.0938 |
| VASP | r2scan+rvv10 (spin) | 500 | Ti12O22 | 11.242 | 14 | −418.98070 |  | 0.0813 |
| VASP | r2scan+rvv10 (spin) | 500 | Ti12O22 | 11.242 | 14 | −418.98082 |  | 0.0919 |
| VASP | r2scan+rvv10 (spin) | 500 | Ti12O22 | 11.242 | 14 | −418.97995 |  | 0.0707 |
| VASP | r2scan+rvv10 (spin) | 500 | Ti12O22 | 11.242 | 14 | −418.97995 |  | 0.0699 |
| VASP | r2scan+rvv10 (spin) | 500 | Ti12O22 | 11.242 | 14 | −418.97996 |  | 0.0702 |
| VASP | r2scan+rvv10 (spin) | 600 | Ti12O22 | 11.242 | 48 | −419.09692 | 0.034 | 0.0789 |
| VASP | r2scan+rvv10 (spin) | 500 | Ti4O8 | 10.222 | 16 | −146.40333 |  | 0.0331 |
| VASP | r2scan+rvv10 | 600 | Ti4O8 | 10.145 | 12 | −146.45188 | 0.024 | 0.0081 |
| VASP | r2scan+rvv10 | 600 | Ti4O8 | 10.145 | 39 | −146.45347 | 0.033 | 0.0082 |
| VASP | r2scan+rvv10 (spin) | 500 | Ti8O16 | 10.725 | 8 | −292.72990 |  | 0.1149 |
| VASP | r2scan+rvv10 | 600 | Ti8O16 | 10.644 | 8 | −292.81670 | 0.090 | 0.0225 |
| VASP | r2scan+rvv10 | 600 | Ti8O16 | 10.644 | 24 | −292.81963 | 0.086 | 0.0213 |
| VASP | r2scan+rvv10 (spin) | 500 | Ti2O4 | 11.356 | 12 | −73.16030 |  | 0.0010 |
| VASP | r2scan+rvv10 | 600 | Ti2O4 | 11.318 | 12 | −73.18080 | −0.010 | 0.0011 |
| VASP | r2scan+rvv10 | 600 | Ti2O4 | 11.318 | 38 | −73.18199 | 0.008 | 0.0019 |
| VASP | r2scan+rvv10 (spin) | 500 | Ba1Ti1O3 | 13.040 | 16 | −77.00725 |  | 0.0569 |
| VASP | r2scan+rvv10 | 600 | Ba1Ti1O3 | 12.866 | 12 | −77.02328 | 0.108 | 0.0233 |
| VASP | r2scan+rvv10 | 600 | Ba1Ti1O3 | 12.866 | 58 | −77.02735 | 0.085 | 0.0378 |
| VASP | r2scan+rvv10 (spin) | 500 | Pb12Br8O8 | 26.248 | 6 | −852.57243 |  | 0.0310 |
| VASP | r2scan+rvv10 | 600 | Pb12Br8O8 | 25.278 | 3 | −852.62087 | 0.001 | 0.0035 |
| VASP | r2scan+rvv10 | 600 | Pb12Br8O8 | 25.278 | 12 | −852.67798 | −0.047 | 0.0152 |
